# A search under pressure: Ag4B2OF8

DFT here is VASP in r²SCAN+rVV10.

S1 at 5 GPa, as DFT relaxed it:
P21/m; a 4.229, b 7.154, c 11.542, α 90.0, β 90.9, γ 90.0
Ag 4f 0.559 0.962 0.675
Ag 2b 0.500 0.000 0.000
Ag 2e 0.954 0.250 0.097
B 2e 0.123 0.250 0.837
B 2e 0.053 0.250 0.507
O 2e 0.725 0.750 0.054
F 2e 0.661 0.750 0.256
F 2e 0.928 0.250 0.392
F 4f 0.069 0.912 0.178
F 4f 0.246 0.407 0.520
F 2e 0.488 0.250 0.180
F 2e 0.183 0.750 0.412
Ag has 2 to 7 O/F at 2.12–2.66 Å; B has 4 O/F at 1.38–1.43 Å.

VASP's OSZICAR for S1 at 5 GPa, and the stress from its OUTCAR, to which the script adds a correction for the finite basis (the Pulay stress):
       N       E                     dE             d eps       ncg     rms          rms(c)
DAV:   1    -0.296793594691E+03   -0.29679E+03   -0.71340E+00  8232   0.165E+01    0.267E+00
DAV:   2    -0.296703451628E+03    0.90143E-01   -0.51300E-01  8824   0.648E+00    0.141E+00
DAV:   3    -0.296694791087E+03    0.86605E-02   -0.85427E-02  8912   0.179E+00    0.669E-01
DAV:   4    -0.296693180190E+03    0.16109E-02   -0.95027E-03  8808   0.855E-01    0.208E-01
DAV:   5    -0.296692581280E+03    0.59891E-03   -0.25348E-03  9464   0.397E-01    0.555E-02
DAV:   6    -0.296692578299E+03    0.29817E-05   -0.74794E-04  8592   0.177E-01    0.386E-02
DAV:   7    -0.296692503177E+03    0.75121E-04   -0.12174E-04  7896   0.121E-01    0.173E-02
DAV:   8    -0.296692490635E+03    0.12543E-04   -0.10416E-04  8000   0.783E-02    0.101E-02
DAV:   9    -0.296692494744E+03   -0.41098E-05   -0.59432E-05  6624   0.549E-02
   1 F= -.29669249E+03 E0= -.29669249E+03  d E =-.351857E-22
  in kB      42.41465    42.27383    42.55215     0.00000     0.00000     0.19171
  external pressure =       42.41 kB  Pullay stress =        0.00 kB

S183 at 5 GPa, as DFT relaxed it:
P21; a 4.625, b 10.638, c 6.860, α 90.0, β 97.8, γ 90.0
Ag 2a 0.654 0.086 0.402
Ag 2a 0.141 0.215 0.610
Ag 2a 0.837 0.779 0.947
Ag 2a 0.782 0.438 0.792
B 2a 0.634 0.084 0.851
B 2a 0.316 0.910 0.676
O 2a 0.450 0.031 0.687
F 2a 0.322 0.854 0.863
F 2a 0.894 0.020 0.904
F 2a 0.710 0.207 0.794
F 2a 0.027 0.918 0.583
F 2a 0.463 0.825 0.563
F 2a 0.083 0.141 0.290
F 2a 0.488 0.098 0.017
F 2a 0.715 0.893 0.216
Ag has 6 to 8 O/F at 2.26–2.81 Å; B has 4 O/F at 1.39–1.43 Å.

VASP's OSZICAR for S183 at 5 GPa, and the stress from its OUTCAR, to which the script adds a correction for the finite basis (the Pulay stress):
       N       E                     dE             d eps       ncg     rms          rms(c)
DAV:   1    -0.296662083538E+03   -0.29666E+03   -0.70090E+00 11184   0.164E+01    0.261E+00
DAV:   2    -0.296581064246E+03    0.81019E-01   -0.42348E-01 11904   0.623E+00    0.139E+00
DAV:   3    -0.296574605124E+03    0.64591E-02   -0.92502E-02 12016   0.183E+00    0.671E-01
DAV:   4    -0.296573882938E+03    0.72219E-03   -0.83678E-03 11736   0.764E-01    0.219E-01
DAV:   5    -0.296573644575E+03    0.23836E-03   -0.15949E-03 12584   0.307E-01    0.459E-02
DAV:   6    -0.296573703430E+03   -0.58855E-04   -0.20431E-04 11080   0.121E-01    0.262E-02
DAV:   7    -0.296573723728E+03   -0.20297E-04   -0.20937E-05  6776   0.501E-02    0.826E-03
DAV:   8    -0.296573728391E+03   -0.46637E-05   -0.85115E-06  5360   0.259E-02
   1 F= -.29657373E+03 E0= -.29657373E+03  d E =-.256633E-58
  in kB      42.95693    42.69449    42.94220     0.00000     0.00000     0.05836
  external pressure =       42.86 kB  Pullay stress =        0.00 kB

P2 at 5 GPa, as DFT relaxed it:
P1; a 4.302, b 7.237, c 10.718, α 81.8, β 89.8, γ 90.0
Ag 0.206 0.129 0.419
Ag 0.704 0.870 0.575
Ag 0.665 0.767 0.250
Ag 0.167 0.233 0.748
Ag 0.204 0.669 0.699
Ag 0.703 0.330 0.299
Ag 0.163 0.634 0.070
Ag 0.649 0.374 0.929
B 0.598 0.885 0.878
B 0.098 0.117 0.115
B 0.130 0.572 0.448
B 0.630 0.437 0.553
O 0.799 0.566 0.465
O 0.299 0.456 0.543
F 0.714 0.866 0.998
F 0.663 0.532 0.118
F 0.149 0.472 0.885
F 0.276 0.863 0.879
F 0.777 0.140 0.114
F 0.711 0.460 0.681
F 0.200 0.521 0.324
F 0.228 0.763 0.437
F 0.716 0.248 0.544
F 0.174 0.942 0.183
F 0.675 0.061 0.810
F 0.218 0.134 0.995
F 0.720 0.744 0.813
F 0.707 0.011 0.365
F 0.203 0.991 0.629
F 0.222 0.258 0.179
Ag has 6 to 9 O/F at 2.26–2.90 Å; B has 4 O/F at 1.37–1.45 Å.

VASP's OSZICAR for P2 at 5 GPa, and the stress from its OUTCAR, to which the script adds a correction for the finite basis (the Pulay stress):
       N       E                     dE             d eps       ncg     rms          rms(c)
DAV:   1    -0.296513586028E+03   -0.29651E+03   -0.69989E+00 10208   0.164E+01    0.268E+00
DAV:   2    -0.296420891460E+03    0.92695E-01   -0.45394E-01 10816   0.665E+00    0.140E+00
DAV:   3    -0.296413830865E+03    0.70606E-02   -0.99079E-02 10680   0.187E+00    0.692E-01
DAV:   4    -0.296413000103E+03    0.83076E-03   -0.10140E-02 10544   0.849E-01    0.228E-01
DAV:   5    -0.296412664916E+03    0.33519E-03   -0.20414E-03 12040   0.335E-01    0.500E-02
DAV:   6    -0.296412723535E+03   -0.58619E-04   -0.25027E-04 10464   0.132E-01    0.274E-02
DAV:   7    -0.296412735822E+03   -0.12287E-04   -0.23713E-05  6360   0.539E-02    0.100E-02
DAV:   8    -0.296412743286E+03   -0.74642E-05   -0.92690E-06  4960   0.263E-02
   1 F= -.29641274E+03 E0= -.29641274E+03  d E =-.262403E-26
  in kB      42.42191    42.67857    42.76479    -0.02153    -0.03292     0.11260
  external pressure =       42.62 kB  Pullay stress =        0.00 kB

Ag2F at 5 GPa, as DFT relaxed it:
P-3m1; a 2.907, b 2.907, c 5.700, α 90.0, β 90.0, γ 120.0
Ag 2d 0.333 0.667 0.693
F 1a 0.000 0.000 0.000
Ag has 3 F at 2.42 Å.

VASP's OSZICAR for Ag2F at 5 GPa, and the stress from its OUTCAR, to which the script adds a correction for the finite basis (the Pulay stress):
       N       E                     dE             d eps       ncg     rms          rms(c)
DAV:   1    -0.429146046115E+02   -0.42915E+02   -0.74737E-01 12112   0.124E+01    0.117E+00
DAV:   2    -0.428903478186E+02    0.24257E-01   -0.70929E-02 13216   0.478E+00    0.544E-01
DAV:   3    -0.428898902239E+02    0.45759E-03   -0.42074E-03 12384   0.657E-01    0.273E-01
DAV:   4    -0.428893397484E+02    0.55048E-03   -0.73921E-04 12104   0.436E-01    0.301E-02
DAV:   5    -0.428893304004E+02    0.93480E-05   -0.71305E-05 14704   0.106E-01    0.168E-02
DAV:   6    -0.428893391598E+02   -0.87594E-05   -0.45538E-06 10048   0.208E-02    0.576E-03
DAV:   7    -0.428893397243E+02   -0.56445E-06   -0.77146E-07  5872   0.213E-02
   1 F= -.42889340E+02 E0= -.42888740E+02  d E =-.119875E-02
  in kB      38.35190    38.35190    40.14860    -0.00000    -0.00000    -0.00000
  external pressure =       38.95 kB  Pullay stress =        0.00 kB

AgO at 5 GPa, as DFT relaxed it:
P21/c; a 5.710, b 3.353, c 5.465, α 90.0, β 106.6, γ 90.0
Ag 2c 0.000 0.500 0.000
Ag 2b 0.500 0.500 0.500
O 4e 0.714 0.142 0.773
Ag has 2 or 4 O at 2.03–2.12 Å.

VASP's OSZICAR for AgO at 5 GPa, and the stress from its OUTCAR, to which the script adds a correction for the finite basis (the Pulay stress):
       N       E                     dE             d eps       ncg     rms          rms(c)
DAV:   1    -0.996869940422E+02   -0.99687E+02   -0.23635E+00  8032   0.246E+01    0.235E+00
DAV:   2    -0.996288342363E+02    0.58160E-01   -0.80695E-01  9096   0.186E+01    0.158E+00
DAV:   3    -0.995987976641E+02    0.30037E-01   -0.10266E-01  8488   0.734E+00    0.679E-01
DAV:   4    -0.995989924295E+02   -0.19477E-03   -0.25614E-02  9208   0.183E+00    0.303E-01
DAV:   5    -0.995982775749E+02    0.71485E-03   -0.41205E-03  8240   0.126E+00    0.137E-01
DAV:   6    -0.995982398475E+02    0.37727E-04   -0.62536E-04  8432   0.263E-01    0.356E-02
DAV:   7    -0.995982316120E+02    0.82355E-05   -0.10122E-04  8448   0.160E-01    0.187E-02
DAV:   8    -0.995982395087E+02   -0.78967E-05   -0.16540E-05  7184   0.598E-02    0.615E-03
DAV:   9    -0.995982399503E+02   -0.44158E-06   -0.19240E-06  3984   0.175E-02
   1 F= -.99598240E+02 E0= -.99597830E+02  d E =-.819313E-03
  in kB      41.18817    41.29964    42.18605     0.00000     0.00000    -0.36560
  external pressure =       41.56 kB  Pullay stress =        0.00 kB

AgBF4 at 5 GPa, as DFT relaxed it:
Pnma; a 7.761, b 5.053, c 6.453, α 90.0, β 90.0, γ 90.0
Ag 4c 0.178 0.250 0.674
B 4c 0.426 0.750 0.688
F 4c 0.076 0.750 0.929
F 4c 0.780 0.750 0.937
F 8d 0.922 0.526 0.684
Ag has 10 F at 2.43–2.74 Å; B has 4 F at 1.39–1.40 Å.

VASP's OSZICAR for AgBF4 at 5 GPa, and the stress from its OUTCAR, to which the script adds a correction for the finite basis (the Pulay stress):
       N       E                     dE             d eps       ncg     rms          rms(c)
DAV:   1    -0.209586020675E+03   -0.20959E+03   -0.47258E+00  6304   0.169E+01    0.180E+00
DAV:   2    -0.209552034875E+03    0.33986E-01   -0.25620E-01  7184   0.443E+00    0.103E+00
DAV:   3    -0.209548214892E+03    0.38200E-02   -0.65462E-02  7000   0.150E+00    0.402E-01
DAV:   4    -0.209548072513E+03    0.14238E-03   -0.11936E-02  6912   0.103E+00    0.177E-01
DAV:   5    -0.209547628033E+03    0.44448E-03   -0.16720E-03  7680   0.304E-01    0.325E-02
DAV:   6    -0.209547671565E+03   -0.43532E-04   -0.19512E-04  6632   0.115E-01    0.228E-02
DAV:   7    -0.209547673733E+03   -0.21685E-05   -0.60574E-06  3752   0.321E-02
   1 F= -.20954767E+03 E0= -.20954767E+03  d E =-.526358E-33
  in kB      41.32984    42.57503    41.62814     0.00000     0.00000     0.00000
  external pressure =       41.84 kB  Pullay stress =        0.00 kB

AgBOF2 at 5 GPa, as DFT relaxed it:
P21/c; a 9.122, b 6.452, c 13.977, α 90.0, β 129.4, γ 90.0
Ag 4e 0.285 0.571 0.582
Ag 4e 0.300 0.764 0.830
Ag 4e 0.099 0.089 0.414
B 4e 0.374 0.249 0.880
B 4e 0.697 0.882 0.315
B 4e 0.901 0.621 0.324
O 4e 0.370 0.086 0.808
O 4e 0.229 0.403 0.807
O 4e 0.826 0.713 0.377
F 4e 0.974 0.423 0.380
F 4e 0.443 0.654 0.044
F 4e 0.793 0.071 0.386
F 4e 0.543 0.644 0.815
F 4e 0.066 0.764 0.860
F 4e 0.647 0.844 0.036
Ag has 5 to 8 O/F at 2.25–2.84 Å; B has 4 O/F at 1.41–1.46 Å.

VASP's OSZICAR for AgBOF2 at 5 GPa, and the stress from its OUTCAR, to which the script adds a correction for the finite basis (the Pulay stress):
       N       E                     dE             d eps       ncg     rms          rms(c)
DAV:   1    -0.581073069271E+03   -0.58107E+03   -0.13003E+01 10404   0.174E+01    0.299E+00
DAV:   2    -0.581022640190E+03    0.50429E-01   -0.65786E-01 11889   0.514E+00    0.179E+00
DAV:   3    -0.581016747090E+03    0.58931E-02   -0.17398E-01 11574   0.175E+00    0.710E-01
DAV:   4    -0.581013762614E+03    0.29845E-02   -0.23343E-02 11448   0.973E-01    0.295E-01
DAV:   5    -0.581013670610E+03    0.92004E-04   -0.26145E-03 12168   0.217E-01    0.626E-02
DAV:   6    -0.581013695830E+03   -0.25220E-04   -0.17218E-04  9819   0.950E-02    0.316E-02
DAV:   7    -0.581013750757E+03   -0.54927E-04   -0.78540E-05  8118   0.346E-02    0.201E-02
DAV:   8    -0.581013749020E+03    0.17369E-05   -0.24251E-05  5616   0.483E-02
   1 F= -.58101375E+03 E0= -.58101375E+03  d E =-.128066E-26
  in kB      42.99530    43.18989    43.35645     0.00000     0.00000     0.03460
  external pressure =       43.18 kB  Pullay stress =        0.00 kB
